# Phonons of Cu4Si in DFT: Zn4Cu5Si2

Calculated with VASP (r²SCAN+rVV10) and phonopy.

## The displacements

| Run | Atom | Displacement (Å) | Energy above the undisplaced cell (meV) | Restoring force over displacement (eV/Å²) | Electronic steps |
| --- | --- | --- | --- | --- | --- |
| 1 | Si 1 | 0.0115 −0.0115 −0.0115 | 2.32 | 11.389 | 15 |
| 2 | Cu 17 | 0.0115 0.0115 0.0115 | 1.36 | 6.503 | 15 |
| 3 | Cu 17 | 0.0115 −0.0115 −0.0115 | 1.00 | 6.372 | 20 |
| 4 | Cu 17 | 0.0115 0.0115 −0.0115 | 1.08 | 5.480 | 15 |
| 5 | Cu 65 | 0.0115 −0.0115 −0.0115 | 2.05 | 11.354 | 20 |
| 6 | Si 1 | −0.0115 0.0115 0.0115 | 2.03 | 11.678 | 24 |
| 7 | Cu 17 | −0.0115 −0.0115 −0.0115 | 1.06 | 6.544 | 15 |
| 8 | Cu 17 | −0.0115 0.0115 0.0115 | 1.36 | 6.303 | 15 |
| 9 | Cu 17 | −0.0115 −0.0115 0.0115 | 0.93 | 5.622 | 16 |
| 10 | Cu 65 | −0.0115 0.0115 0.0115 | 2.32 | 11.111 | 20 |

## The run that the report quotes

```
DAV:  18    -0.821593176751E+03   -0.10549E-04   -0.32972E-05 15352   0.266E-02    0.230E-01
DAV:  19    -0.821593165163E+03    0.11588E-04   -0.33224E-06  7152   0.735E-03    0.220E-01
DAV:  20    -0.821593089837E+03    0.75325E-04   -0.32518E-05 13208   0.326E-02    0.178E-01
DAV:  21    -0.821593040003E+03    0.49834E-04   -0.33687E-05 14344   0.357E-02    0.144E-01
DAV:  22    -0.821593044728E+03   -0.47244E-05   -0.20067E-05 14136   0.126E-02    0.147E-01
DAV:  23    -0.821593024523E+03    0.20205E-04   -0.77891E-06  8232   0.128E-02    0.139E-01
DAV:  24    -0.821593026852E+03   -0.23289E-05   -0.16917E-06  6984   0.551E-03
   1 F= -.82159303E+03 E0= -.82156766E+03  d E =-.507326E-01
```

```
  FREE ENERGIE OF THE ION-ELECTRON SYSTEM (eV)
  ---------------------------------------------------
  free  energy   TOTEN  =      -821.59302685 eV

  energy  without entropy=     -821.54229421  energy(sigma->0) =     -821.56766053
 POSITION                                       TOTAL-FORCE (eV/Angst)
 -----------------------------------------------------------------------------------
      6.48125     -5.75482     -5.75482         0.167279     -0.114356     -0.110445
      6.49280      0.36321      0.36321         0.011938      0.012267      0.012184
      6.49280      0.36321     -5.76637         0.012299      0.013591      0.012793
      6.49280      6.49280      0.36321         0.012719      0.013019      0.013136
      8.83116     -0.36321     -2.70158        -0.013180     -0.012148      0.012724
      2.70158     -0.36321     -2.70158        -0.018097     -0.010201      0.020958
      8.83116      5.76637     -2.70158        -0.011208     -0.013653      0.010324
      8.83116     -0.36321     -8.83116        -0.013957     -0.012339      0.013597
      5.76637      3.42801      2.70158        -0.012642      0.013240     -0.011316
      5.76637     -2.70158     -3.42801        -0.011849      0.022859     -0.005019
     11.89595      3.42801     -3.42801        -0.013059      0.012868     -0.012374
      5.76637      3.42801     -3.42801        -0.010787      0.011908     -0.014864
      9.55759      8.83116     -0.36321         0.012801     -0.012284     -0.012081
      9.55759      2.70158     -6.49280         0.011412     -0.010712     -0.012057
      9.55759      2.70158     -0.36321         0.003893     -0.006167     -0.016498
      3.42801      2.70158     -0.36321         0.011291     -0.016544     -0.013192
     13.00274      1.25937     -9.49660         0.003103     -0.008434      0.008600
     13.00274      7.38895     -3.36701         0.000741     -0.013058     -0.004591
      6.87316      1.25937     -3.36701         0.001424     -0.013460     -0.003937
     13.00274      1.25937     -3.36701         0.001265     -0.013757     -0.002392
     14.58039      4.87022     -6.43180        -0.001626      0.012899     -0.004433
      8.45080      4.87022     -6.43180        -0.011837      0.021178      0.001469
      8.45080      4.87022     -0.30222        -0.001033      0.012864     -0.004836
      8.45080     -1.25937     -6.43180        -0.001091      0.012960     -0.003935
      5.38601      4.32416      0.30222        -0.001134     -0.013278      0.004470
     11.51559      4.32416      0.30222        -0.002064     -0.010479      0.004288
     11.51559      4.32416     -5.82736        -0.000806     -0.012974      0.003567
     11.51559     10.45374      0.30222         0.007031     -0.002205      0.004066
      8.89216      6.87316     -4.87022        -0.009344      0.000037     -0.014872
     15.02174      6.87316     -4.87022        -0.007576      0.001464     -0.012413
      8.89216      0.74357     -4.87022        -0.004648      0.001552     -0.012847
      8.89216      6.87316      1.25937        -0.004251      0.000837     -0.013199
      9.93795      7.93501     -2.76257         0.001965      0.012992      0.004432
      9.93795      1.80543     -8.89216        -0.001310      0.014829      0.006533
      9.93795      1.80543     -2.76257         0.000625      0.013495      0.004247
      3.80837      1.80543     -2.76257         0.002228      0.013846      0.003719
     11.95695      8.45080     -1.25937        -0.003674      0.000779      0.013956
     11.95695      2.32122     -7.38895        -0.004031     -0.000891      0.012636
     11.95695      2.32122     -1.25937        -0.005535      0.001151      0.010350
      5.82736      2.32122     -1.25937        -0.003574     -0.001298      0.013285
      6.43180     -0.74357     -1.80543         0.003390     -0.000457     -0.013098
      6.43180      5.38601      4.32416         0.005893      0.015859      0.021162
      6.43180      5.38601     -1.80543         0.004222     -0.001563     -0.011742
     12.56139      5.38601     -1.80543         0.003734     -0.000762     -0.013384
      9.49660     -2.32122     -4.32416         0.004302      0.001092      0.013229
      9.49660      3.80837      1.80543         0.004872     -0.000541      0.012785
      9.49660      3.80837     -4.32416         0.002604      0.002813      0.012444
     15.62618      3.80837     -4.32416         0.004006      0.000724      0.013232
      7.38895     -3.36701     -5.38601        -0.009884      0.003900      0.002847
      7.38895      2.76257      0.74357        -0.013306     -0.004445      0.000745
      7.38895      2.76257     -5.38601        -0.013823     -0.001714      0.000092
     13.51853      2.76257     -5.38601        -0.013435     -0.003638      0.000971
     10.45374      6.43180     -0.74357        -0.012848      0.004205     -0.001114
     10.45374      0.30222     -6.87316        -0.012688      0.004345     -0.001573
     10.45374      0.30222     -0.74357        -0.023632      0.003224     -0.008508
      4.32416      0.30222     -0.74357        -0.015708      0.003854     -0.000022
     14.06459      3.36701     -8.45080         0.012589      0.004008      0.000930
     14.06459      9.49660     -2.32122         0.012579      0.005568      0.002512
      7.93501      3.36701     -2.32122         0.012877      0.003848      0.001470
     14.06459      3.36701     -2.32122         0.012736      0.003541      0.001341
     10.99980     -0.30222     -3.80837         0.012974     -0.004415     -0.000938
      4.87022     -0.30222     -3.80837         0.012881     -0.003663     -0.000320
     10.99980      5.82736     -3.80837         0.012590     -0.004077     -0.001205
     10.99980     -0.30222     -9.93795         0.007074     -0.008356      0.007823
      4.21373      4.21373      4.21373        -0.012179     -0.012741     -0.012675
      4.21373     -1.91585     -1.91585        -0.011819     -0.012871     -0.013513
     10.34332      4.21373     -1.91585        -0.012677     -0.013776     -0.012760
      4.21373      4.21373     -1.91585        -0.013240     -0.012921     -0.013470
      4.98064      1.91585      1.14894         0.013471      0.012986     -0.012981
      4.98064     -4.21373     -4.98064        -0.056805      0.083540      0.021661
     11.11023      1.91585     -4.98064         0.012940      0.013351     -0.013575
      4.98064      1.91585     -4.98064         0.013175      0.012724     -0.012839
      8.04543      7.27853     -1.14894         0.012842     -0.013525      0.012720
      8.04543      1.14894     -7.27853         0.012983     -0.013591      0.013643
      8.04543      1.14894     -1.14894         0.013424     -0.012946      0.013514
      1.91585      1.14894     -1.14894        -0.023405     -0.036821      0.050698
      7.27853     -1.14894     -4.21373        -0.014010      0.012763      0.013292
      7.27853      4.98064      1.91585        -0.012450      0.012034      0.011583
      7.27853      4.98064     -4.21373        -0.016608      0.023101     -0.004042
     13.40811      4.98064     -4.21373        -0.013342      0.012947      0.013032
 -----------------------------------------------------------------------------------
    total drift:                               -0.000039     -0.000233      0.000212
```

## Frequencies at the wave vectors that the supercell holds, in THz

(0.000, 0.500, 0.500): 2.17 2.17 2.32 2.32 2.71 2.71 3.21 3.21 3.38 3.38 3.73 3.73 3.81 3.81 3.91 3.91 4.13 4.13 4.47 4.47 4.66 4.66 4.80 4.80 5.04 5.04 5.07 5.07 5.22 5.22 5.23 5.23 5.54 5.54 5.69 5.69 5.84 5.84 6.09 6.09 6.23 6.23 6.48 6.48 6.98 6.98 7.25 7.25 9.06 9.06 9.25 9.25 10.98 10.98 11.12 11.12 11.18 11.18 11.22 11.22

Further known sources of error: the electrons' incomplete convergence.
